# Adsorption, meant for HSE06, for F1-4: Cs5NaSb2O8

Its self-consistent runs, the preliminary ones and those for corrections included. Energies and band edges depend on the cutoff and k-points, and different programs and functionals share no zero. A gap that is reported also takes in k-points off these meshes
| Program | Functional | Cutoff (eV) | Cell | Å³/atom | k-points | Energy (eV) | Band edges on its mesh (eV) | Pressure (GPa) | Largest force (eV/Å) |
| --- | --- | --- | --- | --- | --- | --- | --- | --- | --- |
| Our DFT code | r2scan+rvv10 | 500 | Cs10Na2Sb4O16 | 22.338 | 10 | −94908.61254 | 4.6111 8.1539 | −0.258 | 0.1232 |
| Our DFT code | r2scan+rvv10 | 500 | Cs10Na2Sb4O16 | 22.290 | 10 | −94908.61890 | 4.6357 8.2062 | −0.000 | 0.0008 |
| Our DFT code | r2scan+rvv10 | 500 | Cs10Na2Sb4O16 | 22.290 | 28 | −94908.61906 | 4.6357 8.2062 | −0.000 | 0.0008 |
| Our DFT code | r2scan+rvv10 | 500 | O32Cs20Sb8Na4 | 50.748 | 4 | −189811.29152 | −0.7225 2.4839 | −0.064 | 0.7471 |
| Our DFT code | r2scan+rvv10 | 500 | O32Cs20Sb8Na4 | 50.748 | 4 | −189811.32752 | −0.7123 2.4897 | −0.071 | 0.7441 |
| Our DFT code | r2scan+rvv10 (spin) | 500 | O32Cs20Sb8Na4H1 | 49.967 | 4 | −189826.53209 |  | 0.110 | 0.8638 |
| Our DFT code | r2scan+rvv10 (spin) | 500 | O32Cs20Sb8Na4H1 | 49.967 | 4 | −189826.22495 |  | 0.083 | 0.8726 |
| Our DFT code | r2scan+rvv10 | 500 | O32Cs20Sb8Na4H1 | 49.967 | 4 | −189826.93651 |  | −0.028 | 0.7603 |
| Our DFT code | r2scan+rvv10 (spin) | 500 | O32Cs20Sb8Na4H1 | 49.967 | 4 | −189827.19999 | 1.2077 2.2454 | −0.032 | 0.7600 |
| Our DFT code | r2scan+rvv10 (spin) | 500 | O32Cs20Sb8Na4H1 | 49.967 | 4 | −189827.20430 | 1.1168 2.1887 | −0.030 | 0.7611 |
| Our DFT code | r2scan+rvv10 | 500 | O32Cs20Sb8Na4H1 | 49.967 | 4 | −189826.78532 |  | 0.019 | 0.7372 |
| Our DFT code | r2scan+rvv10 (spin) | 500 | O32Cs20Sb8Na4H1 | 49.967 | 4 | −189827.01752 | 1.0636 2.0906 | 0.019 | 0.7377 |
| Our DFT code | r2scan+rvv10 (spin) | 500 | O32Cs20Sb8Na4H1 | 49.967 | 4 | −189827.02503 | 0.9812 2.0467 | 0.016 | 0.7365 |
| Our DFT code | r2scan+rvv10 (spin) | 500 | O32Cs20Sb8Na4H1 | 49.967 | 5 | −189827.20997 | 1.1032 2.1890 | −0.031 | 0.7609 |
| Our DFT code | r2scan+rvv10 | 500 | O32Cs20Sb8Na4 | 50.748 | 5 | −189811.33328 | −0.7125 2.4895 | −0.071 | 0.7439 |
| Our DFT code | r2scan+rvv10 | 500 | O32Cs20Sb8Na4 | 50.748 | 4 | −189811.32751 | −0.7108 2.4908 | −0.071 | 0.7441 |
| Our DFT code | r2scan+rvv10 | 500 | O32Cs20Sb8Na4 | 50.748 | 4 | −189811.32752 | −0.7124 2.4897 | −0.071 | 0.7441 |
| Our DFT code | r2scan+rvv10 | 500 | H2 | 975.000 | 1 | −31.80144 | −10.7585 0.1427 | 0.000 | 0.0074 |
